# Tests for magnetic moments: CsRbTlCoCl6

The nominal charges in CsRbTlCoCl6 are Cs +1, Rb +1, Tl +1, Co +3 and Cl -1.

Our DFT code, spin-polarised r²SCAN+U with U in eV of Co 3.88, polymorph F2 (state F2-1), seeded moments: free atoms (some lines and columns)
Crystal: 40 atoms, lattice volume = 1208.093 Å³
Starting moments: Σ|m| = 16 μB on 4 of 40 sites
SCF iter   1: F=-128085.218132 eV  dr2=2.45e2  M=9.833 μB ∫|m|=9.970 μB
SCF iter   2: F=-128197.804879 eV  dr2=9.86e1  M=15.000 μB ∫|m|=15.116 μB
SCF iter  17: F=-128279.992025 eV  dr2=1.40e-4  M=12.000 μB ∫|m|=12.223 μB
SCF iter  33: F=-128279.998947 eV  dr2=3.46e-6  M=12.000 μB ∫|m|=12.223 μB
SCF converged after 33 iterations
Magnetization: 12.0000 μB (186.0000 up, 174.0000 down)
Absolute magnetization: 12.2112 μB (∫|ρ↑−ρ↓|, with the PAW one-centre terms)
E sigma→0 (E₀):  -128279.998947 eV

Our DFT code, spin-polarised r²SCAN+U with U in eV of Co 3.88, polymorph F2 (state F2-1), seeded moments: nominal charges (some lines and columns)
Crystal: 40 atoms, lattice volume = 1208.093 Å³
Starting moments: Σ|m| = 15.2 μB on 4 of 40 sites
SCF iter   1: dr2=1.58e2  M=10.995 μB ∫|m|=11.049 μB
SCF iter   2: dr2=1.51e2  M=12.000 μB ∫|m|=12.509 μB
SCF iter  24: F=-128279.288111 eV  dr2=4.42e-4  M=12.000 μB ∫|m|=12.266 μB
SCF iter  47: F=-128279.297981 eV  dr2=4.34e-6  M=12.000 μB ∫|m|=12.268 μB
SCF converged after 47 iterations
Magnetization: 12.0000 μB (186.0000 up, 174.0000 down)
Absolute magnetization: 12.2557 μB (∫|ρ↑−ρ↓|, with the PAW one-centre terms)
E sigma→0 (E₀):  -128279.297981 eV

Our DFT code, spin-polarised r²SCAN+U with U in eV of Co 3.88, polymorph F2 (state F2-1), seeded moments: last state (some lines and columns)
Crystal: 40 atoms, lattice volume = 1208.093 Å³
Starting moments: Σ|m| = 10.9 μB on 4 of 40 sites
SCF iter   1: dr2=2.89e2  M=8.659 μB ∫|m|=8.882 μB
SCF iter   2: dr2=2.82e1  M=12.000 μB ∫|m|=12.153 μB
SCF iter   7: dr2=3.48e-2  M=12.000 μB ∫|m|=12.217 μB
SCF iter  13: F=-128279.997318 eV  dr2=2.59e-5  M=12.000 μB ∫|m|=12.223 μB
SCF converged after 13 iterations
Magnetization: 12.0000 μB (186.0000 up, 174.0000 down)
Absolute magnetization: 12.2117 μB (∫|ρ↑−ρ↓|, with the PAW one-centre terms)
E sigma→0 (E₀):  -128279.997318 eV

Our DFT code, spin-polarised r²SCAN+U with U in eV of Co 4.17, polymorph F3 (state F3-98), seeded moments: free atoms (some lines and columns)
Crystal: 40 atoms, lattice volume = 1214.715 Å³
Starting moments: Σ|m| = 16 μB on 4 of 40 sites
SCF iter   1: F=-128058.666285 eV  dr2=2.73e2  M=8.369 μB ∫|m|=8.788 μB
SCF iter   2: F=-128246.502123 eV  dr2=4.44e1  M=12.000 μB ∫|m|=12.077 μB
SCF iter  15: F=-128279.551285 eV  dr2=4.53e-2  M=12.000 μB ∫|m|=12.220 μB
SCF iter  28: F=-128279.575502 eV  dr2=4.39e-6  M=12.000 μB ∫|m|=12.213 μB
SCF converged after 28 iterations
Magnetization: 12.0000 μB (186.0000 up, 174.0000 down)
Absolute magnetization: 12.2024 μB (∫|ρ↑−ρ↓|, with the PAW one-centre terms)
E sigma→0 (E₀):  -128279.575502 eV

Our DFT code, spin-polarised r²SCAN+U with U in eV of Co 4.17, polymorph F3 (state F3-98), seeded moments: nominal charges (some lines and columns)
Crystal: 40 atoms, lattice volume = 1214.715 Å³
Starting moments: Σ|m| = 15.2 μB on 4 of 40 sites
SCF iter   1: dr2=1.38e2  M=11.996 μB ∫|m|=12.028 μB
SCF iter   2: dr2=8.05e1  M=12.986 μB ∫|m|=13.176 μB
SCF iter  15: F=-128268.688817 eV  dr2=8.37e0  M=12.000 μB ∫|m|=12.283 μB
SCF iter  28: F=-128277.748690 eV  dr2=1.57e-7  M=8.000 μB ∫|m|=9.193 μB
SCF converged after 28 iterations
Magnetization: 8.0000 μB (184.0000 up, 176.0000 down)
Absolute magnetization: 9.7041 μB (∫|ρ↑−ρ↓|, with the PAW one-centre terms)
E sigma→0 (E₀):  -128277.748690 eV

Our DFT code, spin-polarised r²SCAN+U with U in eV of Co 4.17, polymorph F3 (state F3-98), seeded moments: last state (some lines and columns)
Crystal: 40 atoms, lattice volume = 1214.715 Å³
Starting moments: Σ|m| = 10.89 μB on 4 of 40 sites
SCF iter   1: dr2=3.09e2  M=6.057 μB ∫|m|=6.680 μB
SCF iter   2: dr2=3.16e1  M=12.000 μB ∫|m|=12.118 μB
SCF iter   7: dr2=1.72e-2  M=12.000 μB ∫|m|=12.214 μB
SCF iter  13: F=-128279.584166 eV  dr2=1.91e-5  M=12.000 μB ∫|m|=12.213 μB
SCF converged after 13 iterations
Magnetization: 12.0000 μB (186.0000 up, 174.0000 down)
Absolute magnetization: 12.2014 μB (∫|ρ↑−ρ↓|, with the PAW one-centre terms)
E sigma→0 (E₀):  -128279.584166 eV

Our DFT code, spin-polarised r²SCAN+U with U in eV of Co 4.16, polymorph S383, seeded moments: free atoms (some lines and columns)
Crystal: 40 atoms, lattice volume = 1215.977 Å³
Starting moments: Σ|m| = 16 μB on 4 of 40 sites
SCF iter   1: F=-128128.585969 eV  dr2=1.94e2  M=11.036 μB ∫|m|=11.257 μB
SCF iter   2: F=-128157.894057 eV  dr2=1.42e2  M=15.122 μB ∫|m|=15.264 μB
SCF iter  44: F=-128279.508472 eV  dr2=1.82e-4  M=12.000 μB ∫|m|=12.209 μB
SCF iter  86: F=-128279.492316 eV  dr2=1.68e-6  M=12.000 μB ∫|m|=12.210 μB
SCF converged after 86 iterations
Magnetization: 12.0000 μB (186.0000 up, 174.0000 down)
Absolute magnetization: 12.2015 μB (∫|ρ↑−ρ↓|, with the PAW one-centre terms)
E sigma→0 (E₀):  -128279.492316 eV

Our DFT code, spin-polarised r²SCAN+U with U in eV of Co 4.16, polymorph S383, seeded moments: nominal charges (some lines and columns)
Crystal: 40 atoms, lattice volume = 1215.977 Å³
Starting moments: Σ|m| = 15.2 μB on 4 of 40 sites
SCF iter   1: dr2=1.07e2  M=12.000 μB ∫|m|=12.021 μB
SCF iter   2: dr2=1.04e2  M=12.632 μB ∫|m|=12.977 μB
SCF iter  29: F=-128278.958709 eV  dr2=2.01e-4  M=12.000 μB ∫|m|=12.251 μB
SCF iter  56: F=-128278.960933 eV  dr2=5.02e-6  M=12.000 μB ∫|m|=12.252 μB
SCF converged after 56 iterations
Magnetization: 12.0000 μB (186.0000 up, 174.0000 down)
Absolute magnetization: 12.2394 μB (∫|ρ↑−ρ↓|, with the PAW one-centre terms)
E sigma→0 (E₀):  -128278.960933 eV

Our DFT code, spin-polarised r²SCAN+U with U in eV of Co 4.16, polymorph S383, seeded moments: last state (some lines and columns)
Crystal: 40 atoms, lattice volume = 1215.977 Å³
Starting moments: Σ|m| = 10.89 μB on 4 of 40 sites
SCF iter   1: dr2=2.16e2  M=9.527 μB ∫|m|=9.662 μB
SCF iter   2: dr2=2.17e1  M=12.000 μB ∫|m|=12.117 μB
SCF iter   7: dr2=1.26e-2  M=12.000 μB ∫|m|=12.216 μB
SCF iter  13: F=-128279.653664 eV  dr2=1.75e-5  M=12.000 μB ∫|m|=12.215 μB
SCF converged after 13 iterations
Magnetization: 12.0000 μB (186.0000 up, 174.0000 down)
Absolute magnetization: 12.2034 μB (∫|ρ↑−ρ↓|, with the PAW one-centre terms)
E sigma→0 (E₀):  -128279.653664 eV

Our DFT code, spin-polarised r²SCAN+U with U in eV of Co 4.17, polymorph S432 (state S659), seeded moments: free atoms (some lines and columns)
Crystal: 40 atoms, lattice volume = 1210.629 Å³
Starting moments: Σ|m| = 16 μB on 4 of 40 sites
SCF iter   1: F=-128088.095207 eV  dr2=2.37e2  M=11.023 μB ∫|m|=11.122 μB
SCF iter   2: F=-128124.965486 eV  dr2=1.76e2  M=15.838 μB ∫|m|=15.951 μB
SCF iter  25: F=-128279.452889 eV  dr2=7.52e-4  M=12.000 μB ∫|m|=12.211 μB
SCF iter  48: F=-128279.553470 eV  dr2=2.86e-6  M=12.000 μB ∫|m|=12.215 μB
SCF converged after 48 iterations
Magnetization: 12.0000 μB (186.0000 up, 174.0000 down)
Absolute magnetization: 12.2033 μB (∫|ρ↑−ρ↓|, with the PAW one-centre terms)
E sigma→0 (E₀):  -128279.553470 eV

Our DFT code, spin-polarised r²SCAN+U with U in eV of Co 4.17, polymorph S432 (state S659), seeded moments: nominal charges (some lines and columns)
Crystal: 40 atoms, lattice volume = 1210.629 Å³
Starting moments: Σ|m| = 15.2 μB on 4 of 40 sites
SCF iter   1: dr2=1.63e2  M=11.494 μB ∫|m|=11.594 μB
SCF iter   2: dr2=1.08e2  M=12.986 μB ∫|m|=13.378 μB
SCF iter  24: F=-128278.862578 eV  dr2=1.96e-4  M=12.000 μB ∫|m|=12.253 μB
SCF iter  47: F=-128278.872849 eV  dr2=2.41e-6  M=12.000 μB ∫|m|=12.255 μB
SCF converged after 47 iterations
Magnetization: 12.0000 μB (186.0000 up, 174.0000 down)
Absolute magnetization: 12.2425 μB (∫|ρ↑−ρ↓|, with the PAW one-centre terms)
E sigma→0 (E₀):  -128278.872849 eV

Our DFT code, spin-polarised r²SCAN+U with U in eV of Co 4.17, polymorph S432 (state S659), seeded moments: last state (some lines and columns)
Crystal: 40 atoms, lattice volume = 1210.629 Å³
Starting moments: Σ|m| = 10.87 μB on 4 of 40 sites
SCF iter   1: dr2=2.54e2  M=9.022 μB ∫|m|=9.531 μB
SCF iter   2: dr2=2.58e1  M=12.000 μB ∫|m|=12.135 μB
SCF iter   7: dr2=1.44e-2  M=12.000 μB ∫|m|=12.215 μB
SCF iter  13: F=-128279.514007 eV  dr2=1.33e-5  M=12.000 μB ∫|m|=12.213 μB
SCF converged after 13 iterations
Magnetization: 12.0000 μB (186.0000 up, 174.0000 down)
Absolute magnetization: 12.2011 μB (∫|ρ↑−ρ↓|, with the PAW one-centre terms)
E sigma→0 (E₀):  -128279.514007 eV

Our DFT code, spin-polarised r²SCAN+U with U in eV of Co 4.17, polymorph S452, seeded moments: free atoms (some lines and columns)
Crystal: 40 atoms, lattice volume = 1178.441 Å³
Starting moments: Σ|m| = 16 μB on 4 of 40 sites
SCF iter   1: F=-128086.199267 eV  dr2=2.43e2  M=9.975 μB ∫|m|=10.391 μB
SCF iter   2: F=-128013.836616 eV  dr2=3.15e2  M=16.000 μB ∫|m|=16.318 μB
SCF iter  20: F=-128279.514026 eV  dr2=2.98e-5  M=12.000 μB ∫|m|=12.224 μB
SCF iter  38: F=-128279.520277 eV  dr2=1.13e-6  M=12.000 μB ∫|m|=12.223 μB
SCF converged after 38 iterations
Magnetization: 12.0000 μB (186.0000 up, 174.0000 down)
Absolute magnetization: 12.2120 μB (∫|ρ↑−ρ↓|, with the PAW one-centre terms)
E sigma→0 (E₀):  -128279.520277 eV

Our DFT code, spin-polarised r²SCAN+U with U in eV of Co 4.17, polymorph S452, seeded moments: nominal charges (some lines and columns)
Crystal: 40 atoms, lattice volume = 1178.441 Å³
Starting moments: Σ|m| = 15.2 μB on 4 of 40 sites
SCF iter   1: dr2=1.55e2  M=11.025 μB ∫|m|=11.109 μB
SCF iter   2: dr2=9.86e1  M=13.628 μB ∫|m|=13.779 μB
SCF iter  34: F=-128279.145613 eV  dr2=7.85e-4  M=12.000 μB ∫|m|=12.250 μB
SCF iter  66: F=-128279.171238 eV  dr2=5.43e-6  M=12.000 μB ∫|m|=12.251 μB
SCF converged after 66 iterations
Magnetization: 12.0000 μB (186.0000 up, 174.0000 down)
Absolute magnetization: 12.2396 μB (∫|ρ↑−ρ↓|, with the PAW one-centre terms)
E sigma→0 (E₀):  -128279.171238 eV

Our DFT code, spin-polarised r²SCAN+U with U in eV of Co 4.17, polymorph S452, seeded moments: last state (some lines and columns)
Crystal: 40 atoms, lattice volume = 1178.441 Å³
Starting moments: Σ|m| = 10.92 μB on 4 of 40 sites
SCF iter   1: dr2=2.71e2  M=8.061 μB ∫|m|=8.515 μB
SCF iter   2: dr2=1.89e2  M=16.000 μB ∫|m|=16.047 μB
SCF iter   9: dr2=2.23e-1  M=12.000 μB ∫|m|=12.225 μB
SCF iter  17: F=-128279.530457 eV  dr2=8.62e-6  M=12.000 μB ∫|m|=12.226 μB
SCF converged after 17 iterations
Magnetization: 12.0000 μB (186.0000 up, 174.0000 down)
Absolute magnetization: 12.2146 μB (∫|ρ↑−ρ↓|, with the PAW one-centre terms)
E sigma→0 (E₀):  -128279.530457 eV

Our DFT code, spin-polarised r²SCAN+U with U in eV of Co 4.15, polymorph S465, seeded moments: free atoms (some lines and columns)
Crystal: 40 atoms, lattice volume = 1190.788 Å³
Starting moments: Σ|m| = 16 μB on 4 of 40 sites
SCF iter   1: F=-128086.480060 eV  dr2=2.42e2  M=9.990 μB ∫|m|=10.342 μB
SCF iter   2: F=-128014.989150 eV  dr2=3.15e2  M=16.000 μB ∫|m|=16.327 μB
SCF iter  18: F=-128279.518307 eV  dr2=2.20e-5  M=12.000 μB ∫|m|=12.226 μB
SCF iter  34: F=-128279.522578 eV  dr2=1.79e-6  M=12.000 μB ∫|m|=12.226 μB
SCF converged after 34 iterations
Magnetization: 12.0000 μB (186.0000 up, 174.0000 down)
Absolute magnetization: 12.2144 μB (∫|ρ↑−ρ↓|, with the PAW one-centre terms)
E sigma→0 (E₀):  -128279.522578 eV

Our DFT code, spin-polarised r²SCAN+U with U in eV of Co 4.15, polymorph S465, seeded moments: nominal charges (some lines and columns)
Crystal: 40 atoms, lattice volume = 1190.788 Å³
Starting moments: Σ|m| = 15.2 μB on 4 of 40 sites
SCF iter   1: dr2=1.51e2  M=11.016 μB ∫|m|=11.110 μB
SCF iter   2: dr2=9.22e1  M=13.852 μB ∫|m|=14.008 μB
SCF iter  24: F=-128279.089707 eV  dr2=2.41e-3  M=12.000 μB ∫|m|=12.247 μB
SCF iter  46: F=-128279.110311 eV  dr2=3.66e-6  M=12.000 μB ∫|m|=12.247 μB
SCF converged after 46 iterations
Magnetization: 12.0000 μB (186.0000 up, 174.0000 down)
Absolute magnetization: 12.2375 μB (∫|ρ↑−ρ↓|, with the PAW one-centre terms)
E sigma→0 (E₀):  -128279.110311 eV

Our DFT code, spin-polarised r²SCAN+U with U in eV of Co 4.15, polymorph S465, seeded moments: last state (some lines and columns)
Crystal: 40 atoms, lattice volume = 1190.788 Å³
Starting moments: Σ|m| = 10.92 μB on 4 of 40 sites
SCF iter   1: dr2=2.70e2  M=8.039 μB ∫|m|=8.521 μB
SCF iter   2: dr2=1.90e2  M=16.000 μB ∫|m|=16.044 μB
SCF iter  10: F=-128279.379858 eV  dr2=2.68e-1  M=12.000 μB ∫|m|=12.231 μB
SCF iter  18: F=-128279.522626 eV  dr2=1.98e-5  M=12.000 μB ∫|m|=12.226 μB
SCF converged after 18 iterations
Magnetization: 12.0000 μB (186.0000 up, 174.0000 down)
Absolute magnetization: 12.2143 μB (∫|ρ↑−ρ↓|, with the PAW one-centre terms)
E sigma→0 (E₀):  -128279.522626 eV

Our DFT code, spin-polarised r²SCAN+U with U in eV of Co 3.89, polymorph S486, seeded moments: free atoms (some lines and columns)
Crystal: 40 atoms, lattice volume = 1204.332 Å³
Starting moments: Σ|m| = 16 μB on 4 of 40 sites
SCF iter   1: F=-127993.347009 eV  dr2=3.36e2  M=9.739 μB ∫|m|=10.145 μB
SCF iter   2: F=-128128.588014 eV  dr2=1.74e2  M=15.052 μB ∫|m|=15.428 μB
SCF iter  24: F=-128279.623140 eV  dr2=5.79e-4  M=12.000 μB ∫|m|=12.220 μB
SCF iter  47: F=-128279.591736 eV  dr2=4.71e-6  M=12.000 μB ∫|m|=12.219 μB
SCF converged after 47 iterations
Magnetization: 12.0000 μB (186.0000 up, 174.0000 down)
Absolute magnetization: 12.2104 μB (∫|ρ↑−ρ↓|, with the PAW one-centre terms)
E sigma→0 (E₀):  -128279.591736 eV

Our DFT code, spin-polarised r²SCAN+U with U in eV of Co 3.89, polymorph S486, seeded moments: nominal charges (some lines and columns)
Crystal: 40 atoms, lattice volume = 1204.332 Å³
Starting moments: Σ|m| = 15.2 μB on 4 of 40 sites
SCF iter   1: dr2=1.67e2  M=11.993 μB ∫|m|=12.052 μB
SCF iter   2: dr2=7.32e2  M=7.831 μB ∫|m|=10.420 μB
SCF iter  22: F=-128279.022201 eV  dr2=1.73e-4  M=12.000 μB ∫|m|=12.266 μB
SCF iter  42: F=-128279.026054 eV  dr2=1.79e-6  M=12.000 μB ∫|m|=12.268 μB
SCF converged after 42 iterations
Magnetization: 12.0000 μB (186.0000 up, 174.0000 down)
Absolute magnetization: 12.2557 μB (∫|ρ↑−ρ↓|, with the PAW one-centre terms)
E sigma→0 (E₀):  -128279.026054 eV

Our DFT code, spin-polarised r²SCAN+U with U in eV of Co 3.89, polymorph S486, seeded moments: last state (some lines and columns)
Crystal: 40 atoms, lattice volume = 1204.332 Å³
Starting moments: Σ|m| = 10.86 μB on 4 of 40 sites
SCF iter   1: dr2=3.53e2  M=6.966 μB ∫|m|=7.371 μB
SCF iter   2: dr2=3.28e1  M=12.000 μB ∫|m|=12.135 μB
SCF iter   7: dr2=5.23e-2  M=12.000 μB ∫|m|=12.214 μB
SCF iter  13: F=-128279.591691 eV  dr2=2.99e-5  M=12.000 μB ∫|m|=12.219 μB
SCF converged after 13 iterations
Magnetization: 12.0000 μB (186.0000 up, 174.0000 down)
Absolute magnetization: 12.2104 μB (∫|ρ↑−ρ↓|, with the PAW one-centre terms)
E sigma→0 (E₀):  -128279.591691 eV

Our DFT code, spin-polarised r²SCAN+U with U in eV of Co 4.18, polymorph S534, seeded moments: free atoms (some lines and columns)
Crystal: 40 atoms, lattice volume = 1207.793 Å³
Starting moments: Σ|m| = 16 μB on 4 of 40 sites
SCF iter   1: F=-127974.754693 eV  dr2=3.56e2  M=8.716 μB ∫|m|=9.348 μB
SCF iter   2: F=-128251.215889 eV  dr2=4.00e1  M=12.000 μB ∫|m|=12.073 μB
SCF iter  26: F=-128279.524528 eV  dr2=1.21e-4  M=12.000 μB ∫|m|=12.210 μB
SCF iter  51: F=-128279.535696 eV  dr2=3.51e-6  M=12.000 μB ∫|m|=12.210 μB
SCF converged after 51 iterations
Magnetization: 12.0000 μB (186.0000 up, 174.0000 down)
Absolute magnetization: 12.1987 μB (∫|ρ↑−ρ↓|, with the PAW one-centre terms)
E sigma→0 (E₀):  -128279.535696 eV

Our DFT code, spin-polarised r²SCAN+U with U in eV of Co 4.18, polymorph S534, seeded moments: nominal charges (some lines and columns)
Crystal: 40 atoms, lattice volume = 1207.793 Å³
Starting moments: Σ|m| = 15.2 μB on 4 of 40 sites
SCF iter   1: dr2=1.67e2  M=11.999 μB ∫|m|=12.054 μB
SCF iter   2: dr2=1.28e2  M=12.000 μB ∫|m|=12.112 μB
SCF iter  31: F=-128278.950829 eV  dr2=3.30e-4  M=12.000 μB ∫|m|=12.247 μB
SCF iter  60: F=-128278.958656 eV  dr2=4.07e-6  M=12.000 μB ∫|m|=12.250 μB
SCF converged after 60 iterations
Magnetization: 12.0000 μB (186.0000 up, 174.0000 down)
Absolute magnetization: 12.2370 μB (∫|ρ↑−ρ↓|, with the PAW one-centre terms)
E sigma→0 (E₀):  -128278.958656 eV

Our DFT code, spin-polarised r²SCAN+U with U in eV of Co 4.18, polymorph S534, seeded moments: last state (some lines and columns)
Crystal: 40 atoms, lattice volume = 1207.793 Å³
Starting moments: Σ|m| = 10.89 μB on 4 of 40 sites
SCF iter   1: dr2=3.86e2  M=6.556 μB ∫|m|=7.340 μB
SCF iter   2: dr2=7.28e1  M=13.000 μB ∫|m|=13.196 μB
SCF iter   9: dr2=5.72e-3  M=12.000 μB ∫|m|=12.215 μB
SCF iter  16: F=-128279.562656 eV  dr2=3.23e-6  M=12.000 μB ∫|m|=12.217 μB
SCF converged after 16 iterations
Magnetization: 12.0000 μB (186.0000 up, 174.0000 down)
Absolute magnetization: 12.2060 μB (∫|ρ↑−ρ↓|, with the PAW one-centre terms)
E sigma→0 (E₀):  -128279.562656 eV
